# Canting by spin–orbit coupling for F1: TiMn2Se4O2

Its self-consistent runs, the preliminary ones and those for corrections included. Energies and band edges depend on the cutoff and k-points, and different programs and functionals share no zero. Total energies with spin–orbit coupling can't be compared with those without it. A gap that is reported also takes in k-points off these meshes
| Program | Functional | Cutoff (eV) | Cell | Å³/atom | k-points | Energy (eV) | Band edges on its mesh (eV) | Pressure (GPa) | Largest force (eV/Å) |
| --- | --- | --- | --- | --- | --- | --- | --- | --- | --- |
| Our DFT code | r2scan+rvv10 (spin–orbit) | 500 | Mn4Ti2O4Se8 | 19.023 | 24 | −66689.74629 | 8.9354 9.7739 |  |  |
| Our DFT code | r2scan+rvv10 (spin–orbit) | 500 | Mn4Ti2O4Se8 | 19.023 | 24 | −66689.74603 | 8.9354 9.7738 |  |  |
| Our DFT code | r2scan+rvv10 (spin–orbit) | 500 | Mn4Ti2O4Se8 | 19.023 | 24 | −66689.74605 | 8.9413 9.7745 |  |  |
| Our DFT code | r2scan+rvv10 (spin–orbit) | 500 | Mn4Ti2O4Se8 | 19.023 | 24 | −66689.74569 | 8.9651 9.7806 |  |  |
| Our DFT code | r2scan+rvv10 (spin–orbit) | 500 | Mn4Ti2O4Se8 | 19.023 | 24 | −66689.74561 | 8.9661 9.7804 |  |  |
| Our DFT code | r2scan+rvv10 (spin–orbit) | 500 | Mn4Ti2O4Se8 | 19.023 | 24 | −66689.74553 | 8.9654 9.7793 |  |  |
| Our DFT code | r2scan+rvv10 (spin–orbit) | 500 | Mn4Ti2O4Se8 | 19.023 | 24 | −66689.74496 | 8.9653 9.7871 |  |  |
| Our DFT code | r2scan+rvv10 (spin–orbit) | 500 | Mn4Ti2O4Se8 | 19.023 | 24 | −66689.74482 | 8.9664 9.7872 |  |  |
| Our DFT code | r2scan+rvv10 (spin–orbit) | 500 | Mn4Ti2O4Se8 | 19.023 | 24 | −66689.74483 | 8.9652 9.7876 |  |  |
| Our DFT code | r2scan+rvv10 (spin–orbit) | 500 | Mn4Ti2O4Se8 | 19.023 | 24 | −66689.74558 | 8.9650 9.7845 |  |  |
| Our DFT code | r2scan+rvv10 (spin–orbit) | 500 | Mn4Ti2O4Se8 | 19.023 | 24 | −66689.74550 | 8.9660 9.7842 |  |  |
| Our DFT code | r2scan+rvv10 (spin–orbit) | 500 | Mn4Ti2O4Se8 | 19.023 | 24 | −66689.74542 | 8.9650 9.7831 |  |  |
| Our DFT code | r2scan+rvv10 (spin) | 500 | Mn4Ti2O4Se8 | 19.023 | 20 | −66722.17280 | 8.9189 9.7962 | −0.725 | 0.1751 |
